# A search under pressure: AlAg10B5Se6S8

DFT here is VASP in r²SCAN+rVV10.

S4 at 1.5 GPa, as DFT relaxed it:
P1; a 7.283, b 8.188, c 10.642, α 68.4, β 80.7, γ 76.2
Al 0.396 0.284 0.517
Ag 0.514 0.940 0.284
Ag 0.374 0.809 0.575
Ag 0.573 0.202 0.010
Ag 0.481 0.770 0.063
Ag 0.943 0.163 0.810
Ag 0.880 0.055 0.467
Ag 0.693 0.430 0.113
Ag 0.808 0.416 0.482
Ag 0.301 0.890 0.821
Ag 0.733 0.897 0.758
B 0.112 0.088 0.108
B 0.201 0.717 0.328
B 0.009 0.492 0.964
B 0.776 0.600 0.753
B 0.958 0.762 0.116
Se 0.572 0.205 0.334
Se 0.598 0.235 0.688
Se 0.542 0.563 0.878
Se 0.147 0.113 0.590
Se 0.748 0.734 0.562
Se 0.735 0.661 0.243
S 0.984 0.729 0.942
S 0.315 0.084 0.974
S 0.012 0.465 0.800
S 0.277 0.580 0.493
S 0.185 0.624 0.202
S 0.056 0.323 0.124
S 0.155 0.955 0.297
S 0.902 0.019 0.069
Al has 4 Se/S at 2.30–2.41 Å; Ag has 3 or 4 Se/S at 2.45–3.07 Å; B has 3 or 4 Se/S at 1.78–2.07 Å; Ag–Ag contacts of 2.75 Å.

VASP's OSZICAR for S4 at 1.5 GPa, and the stress from its OUTCAR, to which the script adds a correction for the finite basis (the Pulay stress):
       N       E                     dE             d eps       ncg     rms          rms(c)
DAV:   1    -0.387743455093E+03   -0.38774E+03   -0.80455E+00 10128   0.154E+01    0.392E+00
DAV:   2    -0.387531272616E+03    0.21218E+00   -0.89051E-01 10704   0.925E+00    0.251E+00
DAV:   3    -0.387542370443E+03   -0.11098E-01   -0.23980E-01 10808   0.183E+00    0.140E+00
DAV:   4    -0.387543381059E+03   -0.10106E-02   -0.54214E-02 10488   0.232E+00    0.614E-01
DAV:   5    -0.387541682259E+03    0.16988E-02   -0.14782E-02 10336   0.123E+00    0.977E-02
DAV:   6    -0.387541689414E+03   -0.71549E-05   -0.14031E-03 11640   0.264E-01    0.734E-02
DAV:   7    -0.387541708091E+03   -0.18677E-04   -0.16905E-04  9784   0.583E-02    0.292E-02
DAV:   8    -0.387541708285E+03   -0.19403E-06   -0.18749E-05  5720   0.329E-02
   1 F= -.38754171E+03 E0= -.38754171E+03  d E =-.108289E-26
  in kB      10.71260    10.83542    10.88926    -0.09737    -0.06111     0.21555
  external pressure =       10.81 kB  Pullay stress =        0.00 kB

S1 at 1.5 GPa, as DFT relaxed it:
P1; a 7.353, b 8.201, c 10.583, α 68.0, β 81.2, γ 76.6
Al 0.399 0.282 0.516
Ag 0.507 0.936 0.284
Ag 0.382 0.802 0.575
Ag 0.579 0.205 0.022
Ag 0.483 0.769 0.063
Ag 0.953 0.166 0.803
Ag 0.874 0.038 0.475
Ag 0.697 0.434 0.119
Ag 0.823 0.406 0.479
Ag 0.292 0.876 0.823
Ag 0.722 0.901 0.765
B 0.104 0.091 0.113
B 0.198 0.716 0.330
B 0.001 0.495 0.964
B 0.767 0.607 0.749
B 0.957 0.765 0.116
Se 0.572 0.199 0.335
Se 0.318 0.095 0.965
Se 0.605 0.240 0.684
Se 0.542 0.562 0.880
Se 0.153 0.109 0.587
Se 0.738 0.663 0.248
S 0.978 0.732 0.942
S 0.001 0.472 0.799
S 0.276 0.576 0.496
S 0.737 0.738 0.574
S 0.183 0.628 0.201
S 0.053 0.324 0.126
S 0.149 0.954 0.302
S 0.903 0.022 0.065
Al has 4 Se/S at 2.31–2.41 Å; Ag has 3 or 4 Se/S at 2.51–3.02 Å; B has 3 or 4 Se/S at 1.78–2.07 Å; Ag–Ag contacts of 2.73 Å.

VASP's OSZICAR for S1 at 1.5 GPa, and the stress from its OUTCAR, to which the script adds a correction for the finite basis (the Pulay stress):
       N       E                     dE             d eps       ncg     rms          rms(c)
DAV:   1    -0.387734606419E+03   -0.38773E+03   -0.80369E+00  7544   0.155E+01    0.390E+00
DAV:   2    -0.387522539761E+03    0.21207E+00   -0.87989E-01  7832   0.924E+00    0.250E+00
DAV:   3    -0.387533567912E+03   -0.11028E-01   -0.24686E-01  7992   0.183E+00    0.139E+00
DAV:   4    -0.387534532435E+03   -0.96452E-03   -0.53970E-02  7728   0.232E+00    0.627E-01
DAV:   5    -0.387532965283E+03    0.15672E-02   -0.14525E-02  7608   0.122E+00    0.993E-02
DAV:   6    -0.387532960815E+03    0.44685E-05   -0.13852E-03  8560   0.266E-01    0.739E-02
DAV:   7    -0.387532978401E+03   -0.17587E-04   -0.17572E-04  7136   0.600E-02    0.280E-02
DAV:   8    -0.387532979628E+03   -0.12266E-05   -0.18849E-05  4256   0.320E-02
   1 F= -.38753298E+03 E0= -.38753298E+03  d E =-.421310E-18
  in kB      10.58948    10.88223    11.05755    -0.13643     0.05617     0.07693
  external pressure =       10.84 kB  Pullay stress =        0.00 kB

S3 at 1.5 GPa, as DFT relaxed it:
P1; a 7.191, b 8.107, c 10.816, α 68.8, β 82.1, γ 76.3
Al 0.392 0.270 0.506
Ag 0.582 0.236 0.084
Ag 0.373 0.778 0.588
Ag 0.378 0.394 0.800
Ag 0.498 0.713 0.088
Ag 0.960 0.146 0.811
Ag 0.879 0.029 0.460
Ag 0.735 0.388 0.259
Ag 0.850 0.447 0.482
Ag 0.328 0.903 0.826
Ag 0.750 0.899 0.760
B 0.126 0.085 0.118
B 0.202 0.715 0.329
B 0.010 0.488 0.975
B 0.770 0.601 0.760
B 0.957 0.769 0.120
Se 0.542 0.142 0.345
Se 0.370 0.071 0.996
Se 0.624 0.240 0.656
Se 0.548 0.569 0.894
Se 0.148 0.091 0.599
Se 0.732 0.705 0.256
S 0.970 0.726 0.953
S 0.005 0.454 0.816
S 0.258 0.565 0.495
S 0.738 0.720 0.588
S 0.188 0.623 0.203
S 0.065 0.321 0.131
S 0.167 0.950 0.303
S 0.919 0.029 0.060
Al has 4 Se/S at 2.32–2.42 Å; Ag has 3 or 4 Se/S at 2.51–3.11 Å; B has 3 or 4 Se/S at 1.77–2.06 Å.

VASP's OSZICAR for S3 at 1.5 GPa, and the stress from its OUTCAR, to which the script adds a correction for the finite basis (the Pulay stress):
       N       E                     dE             d eps       ncg     rms          rms(c)
DAV:   1    -0.387685547850E+03   -0.38769E+03   -0.80625E+00 10144   0.154E+01    0.389E+00
DAV:   2    -0.387463842343E+03    0.22171E+00   -0.90118E-01 10600   0.923E+00    0.248E+00
DAV:   3    -0.387474906395E+03   -0.11064E-01   -0.24821E-01 11000   0.182E+00    0.141E+00
DAV:   4    -0.387476053905E+03   -0.11475E-02   -0.56604E-02 10480   0.230E+00    0.631E-01
DAV:   5    -0.387474394369E+03    0.16595E-02   -0.15749E-02 10480   0.123E+00    0.103E-01
DAV:   6    -0.387474336010E+03    0.58359E-04   -0.14560E-03 11544   0.289E-01    0.790E-02
DAV:   7    -0.387474346286E+03   -0.10276E-04   -0.17796E-04  9760   0.567E-02    0.370E-02
DAV:   8    -0.387474346537E+03   -0.25062E-06   -0.18683E-05  5832   0.371E-02
   1 F= -.38747435E+03 E0= -.38747435E+03  d E =-.239978E-39
  in kB      10.86518    11.16449    11.46589    -0.00556    -0.06419     0.05677
  external pressure =       11.17 kB  Pullay stress =        0.00 kB

AlAgSe2 at 1.5 GPa, as DFT relaxed it:
I-42d; a 5.950, b 5.950, c 10.719, α 90.0, β 90.0, γ 90.0
Al 4b 0.500 0.500 0.000
Ag 4a 0.000 0.500 0.250
Se 8d 0.714 0.750 0.125
Al has 4 Se at 2.37 Å; Ag has 4 Se at 2.63 Å.

VASP's OSZICAR for AlAgSe2 at 1.5 GPa, and the stress from its OUTCAR, to which the script adds a correction for the finite basis (the Pulay stress):
       N       E                     dE             d eps       ncg     rms          rms(c)
DAV:   1    -0.113291430389E+03   -0.11329E+03   -0.23483E+00  2512   0.140E+01    0.255E+00
DAV:   2    -0.113212148111E+03    0.79282E-01   -0.30071E-01  2784   0.109E+01    0.176E+00
DAV:   3    -0.113217656149E+03   -0.55080E-02   -0.98150E-02  2672   0.210E+00    0.114E+00
DAV:   4    -0.113217850907E+03   -0.19476E-03   -0.27579E-02  2520   0.350E+00    0.485E-01
DAV:   5    -0.113216915868E+03    0.93504E-03   -0.80658E-03  2544   0.175E+00    0.748E-02
DAV:   6    -0.113216880862E+03    0.35006E-04   -0.87669E-04  2112   0.158E-01    0.669E-02
DAV:   7    -0.113216926833E+03   -0.45970E-04   -0.88459E-05  2608   0.969E-02    0.178E-02
DAV:   8    -0.113216921257E+03    0.55756E-05   -0.14148E-05  1984   0.831E-02    0.784E-03
DAV:   9    -0.113216925964E+03   -0.47073E-05   -0.41319E-06  1536   0.288E-02    0.149E-03
DAV:  10    -0.113216925867E+03    0.97669E-07   -0.29230E-06  1216   0.243E-02
   1 F= -.11321693E+03 E0= -.11321693E+03  d E =-.129692E-51
  in kB      12.60394    12.60394    13.09322     0.00000    -0.00000    -0.00000
  external pressure =       12.77 kB  Pullay stress =        0.00 kB

Ag2Se at 1.5 GPa, as DFT relaxed it:
P212121; a 4.448, b 7.000, c 7.437, α 90.0, β 90.0, γ 90.0
Ag 4a 0.011 0.729 0.871
Ag 4a 0.678 0.381 0.956
Se 4a 0.879 0.994 0.333
Ag has 3 or 4 Se at 2.62–3.04 Å.

VASP's OSZICAR for Ag2Se at 1.5 GPa, and the stress from its OUTCAR, to which the script adds a correction for the finite basis (the Pulay stress):
       N       E                     dE             d eps       ncg     rms          rms(c)
DAV:   1    -0.208298333358E+03   -0.20830E+03   -0.36071E+00 13140   0.129E+01    0.233E+00
DAV:   2    -0.208225161190E+03    0.73172E-01   -0.37559E-01 14652   0.631E+00    0.119E+00
DAV:   3    -0.208221448287E+03    0.37129E-02   -0.26475E-02 13620   0.868E-01    0.510E-01
DAV:   4    -0.208220585710E+03    0.86258E-03   -0.79382E-03 14348   0.730E-01    0.904E-02
DAV:   5    -0.208220524509E+03    0.61201E-04   -0.61234E-04 14594   0.274E-01    0.423E-02
DAV:   6    -0.208220525791E+03   -0.12815E-05   -0.14311E-04 13044   0.726E-02    0.185E-02
DAV:   7    -0.208220536266E+03   -0.10475E-04   -0.59151E-06  6754   0.320E-02    0.743E-03
DAV:   8    -0.208220542613E+03   -0.63473E-05   -0.78351E-06  6652   0.256E-02    0.129E-03
DAV:   9    -0.208220542842E+03   -0.22867E-06   -0.32451E-06  5835   0.199E-02
   1 F= -.20822054E+03 E0= -.20822000E+03  d E =-.107966E-02
  in kB       7.65538     7.89502     7.75483     0.00000     0.00000     0.00000
  external pressure =        7.77 kB  Pullay stress =        0.00 kB

B2S3 at 1.5 GPa, as DFT relaxed it:
Imm2; a 3.140, b 9.461, c 4.666, α 90.0, β 90.0, γ 90.0
B 4d 0.000 0.164 0.143
S 2a 0.000 0.000 0.925
S 4d 0.000 0.328 0.895
B has 4 S at 1.85–1.96 Å.

VASP's OSZICAR for B2S3 at 1.5 GPa, and the stress from its OUTCAR, to which the script adds a correction for the finite basis (the Pulay stress):
       N       E                     dE             d eps       ncg     rms          rms(c)
DAV:   1    -0.403889428283E+02   -0.40389E+02   -0.83352E-01  8496   0.626E+00    0.149E+00
DAV:   2    -0.403837505656E+02    0.51923E-02   -0.24306E-02  9424   0.981E-01    0.104E+00
DAV:   3    -0.403843758115E+02   -0.62525E-03   -0.68527E-03  9272   0.466E-01    0.244E-01
DAV:   4    -0.403842590865E+02    0.11672E-03   -0.14897E-03  9656   0.238E-01    0.877E-02
DAV:   5    -0.403842410078E+02    0.18079E-04   -0.84538E-05  8852   0.547E-02    0.178E-02
DAV:   6    -0.403842485372E+02   -0.75293E-05   -0.12795E-05  9296   0.194E-02    0.120E-02
DAV:   7    -0.403842475000E+02    0.10371E-05   -0.91209E-07  5060   0.738E-03
   1 F= -.40384248E+02 E0= -.40384248E+02  d E =-.819485E-19
  in kB      12.53032    13.59185    13.82393    -0.00000    -0.00000    -0.00000
  external pressure =       13.32 kB  Pullay stress =        0.00 kB

Al2S3 at 1.5 GPa, as DFT relaxed it:
I41/amd (origin choice 1); a 7.016, b 7.016, c 29.485, α 90.0, β 90.0, γ 90.0
Al 8e 0.500 0.000 0.920
Al 16h 0.771 0.500 0.543
Al 8d 0.250 0.500 0.875
S 16h 0.758 0.500 0.625
S 16h 0.500 0.770 0.712
S 16h 0.238 0.500 0.954
Al has 4 or 6 S at 2.25–2.50 Å.

VASP's OSZICAR for Al2S3 at 1.5 GPa, and the stress from its OUTCAR, to which the script adds a correction for the finite basis (the Pulay stress):
       N       E                     dE             d eps       ncg     rms          rms(c)
DAV:   1    -0.345175109209E+03   -0.34518E+03   -0.87978E+00  3032   0.787E+00    0.700E+00
DAV:   2    -0.345187780494E+03   -0.12671E-01   -0.30830E-01  3512   0.148E+00    0.519E+00
DAV:   3    -0.345197110971E+03   -0.93305E-02   -0.11886E-01  3216   0.849E-01    0.118E+00
DAV:   4    -0.345192487403E+03    0.46236E-02   -0.27868E-02  3200   0.363E-01    0.567E-01
DAV:   5    -0.345192660956E+03   -0.17355E-03   -0.15556E-03  3808   0.886E-02    0.607E-01
DAV:   6    -0.345192738418E+03   -0.77462E-04   -0.63048E-05  3352   0.203E-02    0.608E-01
DAV:   7    -0.345192585585E+03    0.15283E-03   -0.36219E-03  3528   0.139E-01    0.237E+00
DAV:   8    -0.345193912847E+03   -0.13273E-02   -0.60046E-03  3432   0.189E-01    0.962E-01
DAV:   9    -0.345193380102E+03    0.53275E-03   -0.60490E-04  3200   0.655E-02    0.539E-01
DAV:  10    -0.345193194148E+03    0.18595E-03   -0.10747E-04  3456   0.234E-02    0.399E-01
DAV:  11    -0.345193115160E+03    0.78988E-04   -0.32600E-05  2064   0.129E-02    0.325E-01
DAV:  12    -0.345192972388E+03    0.14277E-03   -0.78015E-05  3136   0.195E-02    0.154E-01
DAV:  13    -0.345192917455E+03    0.54933E-04   -0.36302E-05  2112   0.131E-02    0.644E-02
DAV:  14    -0.345192913759E+03    0.36960E-05   -0.43075E-06  1704   0.559E-03
   1 F= -.34519291E+03 E0= -.34519291E+03  d E =-.438843E-19
  in kB       9.35040     9.35040    16.56364     0.00000     0.00000     0.00000
  external pressure =       11.75 kB  Pullay stress =        0.00 kB
